# Excerpts of the DFT runs: Li4Fe2SnBr14

Calculated with VASP (r²SCAN+rVV10).

The nominal charges in Li4Fe2SnBr14 are Li +1, Fe +3, Sn +4 and Br -1.

VASP, the last line of OSZICAR for every state that had DFT:
polymorph F1, state S1, 21 atoms: 1 F= -.27730938E+03 E0= -.27730938E+03  d E =-.120211E-67  mag=    10.0000
    E0 / atoms = -277.30938 / 21 = -13.20521 eV
polymorph F1, state F1-1, 21 atoms: 1 F= -.27730930E+03 E0= -.27730930E+03  d E =-.135707E-81  mag=    10.0000
    E0 / atoms = -277.30930 / 21 = -13.20520 eV
polymorph F2, state F2-1, 42 atoms: 1 F= -.55460153E+03 E0= -.55460153E+03  d E =-.179020E-47  mag=    19.9990
    E0 / atoms = -554.60153 / 42 = -13.20480 eV
polymorph S90, state S90, 21 atoms: 1 F= -.27729651E+03 E0= -.27729651E+03  d E =-.614228E-55  mag=    10.0003
    E0 / atoms = -277.29651 / 21 = -13.20460 eV
polymorph S20, state S20, 42 atoms: 1 F= -.55458511E+03 E0= -.55458511E+03  d E =-.135456E-13  mag=    19.9994
    E0 / atoms = -554.58511 / 42 = -13.20441 eV
polymorph F3, state S18, 21 atoms: 1 F= -.27729236E+03 E0= -.27729236E+03  d E =-.311632E-82  mag=     9.9999
    E0 / atoms = -277.29236 / 21 = -13.20440 eV
polymorph F3, state F3-1, 21 atoms: 1 F= -.27729232E+03 E0= -.27729232E+03  d E =-.809428E-11  mag=     9.9998
    E0 / atoms = -277.29232 / 21 = -13.20440 eV
polymorph S27, state S27, 42 atoms: 1 F= -.55458059E+03 E0= -.55458059E+03  d E =-.178596E-38  mag=    19.9993
    E0 / atoms = -554.58059 / 42 = -13.20430 eV
polymorph S72, state S72, 21 atoms: 1 F= -.27719423E+03 E0= -.27719423E+03  d E =-.824587E-11  mag=     9.9998
    E0 / atoms = -277.19423 / 21 = -13.19973 eV
polymorph S212, state S212, 21 atoms: 1 F= -.27716773E+03 E0= -.27716773E+03  d E =-.333812E-99  mag=     9.9998
    E0 / atoms = -277.16773 / 21 = -13.19846 eV
polymorph F2, state F2-2, 42 atoms: 1 F= -.55432232E+03 E0= -.55432232E+03  d E =-.114273E-42  mag=    19.9999
    E0 / atoms = -554.32232 / 42 = -13.19815 eV
polymorph S111, state S111, 63 atoms: 1 F= -.83145065E+03 E0= -.83145065E+03  d E =-.143675E-25  mag=    29.9994
    E0 / atoms = -831.45065 / 63 = -13.19763 eV
polymorph F1, state F1-3, 42 atoms: 1 F= -.55429017E+03 E0= -.55429017E+03  d E =-.144405E-49  mag=    20.0001
    E0 / atoms = -554.29017 / 42 = -13.19739 eV
polymorph S100, state S100, 42 atoms: 1 F= -.55427783E+03 E0= -.55427783E+03  d E =-.117738E-19  mag=    19.9999
    E0 / atoms = -554.27783 / 42 = -13.19709 eV
polymorph S270, state S270, 21 atoms: 1 F= -.27712362E+03 E0= -.27712362E+03  d E =-.957113E-39  mag=     9.9999
    E0 / atoms = -277.12362 / 21 = -13.19636 eV
polymorph S439, state S439, 42 atoms: 1 F= -.55423709E+03 E0= -.55423709E+03  d E =-.586519E-11  mag=    20.0004
    E0 / atoms = -554.23709 / 42 = -13.19612 eV
polymorph S271, state S271, 21 atoms: 1 F= -.27710114E+03 E0= -.27710114E+03  d E =-.367630-100  mag=     9.9999
    E0 / atoms = -277.10114 / 21 = -13.19529 eV
polymorph S184, state S184, 42 atoms: 1 F= -.55416926E+03 E0= -.55416926E+03  d E =-.175479E-40  mag=    19.9999
    E0 / atoms = -554.16926 / 42 = -13.19451 eV
polymorph S327, state S327, 21 atoms: 1 F= -.27708342E+03 E0= -.27708342E+03  d E =-.294236E-18  mag=     9.9999
    E0 / atoms = -277.08342 / 21 = -13.19445 eV
polymorph S327, state S328, 21 atoms: 1 F= -.27708109E+03 E0= -.27708109E+03  d E =-.134699E-20  mag=    10.0001
    E0 / atoms = -277.08109 / 21 = -13.19434 eV
polymorph F3, state F3-2, 42 atoms: 1 F= -.55407545E+03 E0= -.55407545E+03  d E =-.423078E-42  mag=    20.0000
    E0 / atoms = -554.07545 / 42 = -13.19227 eV
polymorph S481, state S481, 42 atoms: 1 F= -.55403697E+03 E0= -.55403697E+03  d E =-.975335E-22  mag=    20.0003
    E0 / atoms = -554.03697 / 42 = -13.19136 eV
polymorph S1226, state S1226, 42 atoms: 1 F= -.55274179E+03 E0= -.55274179E+03  d E =-.589091E-75  mag=    20.0000
    E0 / atoms = -552.74179 / 42 = -13.16052 eV
polymorph S1407, state S1407, 42 atoms: 1 F= -.55258975E+03 E0= -.55258975E+03  d E =-.542480E-22  mag=    20.0000
    E0 / atoms = -552.58975 / 42 = -13.15690 eV
polymorph S1497, state S1497, 21 atoms: 1 F= -.27626924E+03 E0= -.27626924E+03  d E =-.348532E-78  mag=    10.0000
    E0 / atoms = -276.26924 / 21 = -13.15568 eV
polymorph F1, state F1-SQS, 42 atoms: 1 F= -.55104604E+03 E0= -.55104604E+03  d E =-.805576E-08  mag=    20.0000
    E0 / atoms = -551.04604 / 42 = -13.12014 eV
The same for the competing phases that are in no reaction up to 1200 K:
Br2Fe (a lone molecule), 3 atoms: 1 F= -.41388600E+02 E0= -.41388600E+02  d E =-.343464E-48  mag=     4.0000
    E0 / atoms = -41.38860 / 3 = -13.79620 eV
Br2Sn (a lone molecule), 3 atoms: 1 F= -.51517356E+02 E0= -.51517356E+02  d E =-.344979E-14
    E0 / atoms = -51.51736 / 3 = -17.17245 eV
BrLi (a lone molecule), 2 atoms: 1 F= -.18454312E+02 E0= -.18454312E+02  d E =-.121078E-43
    E0 / atoms = -18.45431 / 2 = -9.22716 eV
Br2 (a lone molecule), 2 atoms: 1 F= -.25526571E+02 E0= -.25526571E+02  d E =-.517526E-19
    E0 / atoms = -25.52657 / 2 = -12.76329 eV

VASP's OSZICAR for state S90:
       N       E                     dE             d eps       ncg     rms          rms(c)
DAV:   1     0.135463725130E+04    0.13546E+04   -0.74983E+04 21345   0.319E+03 
DAV:   2    -0.125652700361E+03   -0.14803E+04   -0.13630E+04 20445   0.907E+02 
DAV:   3    -0.325775098998E+03   -0.20012E+03   -0.19766E+03 21585   0.202E+02 
DAV:   4    -0.332274899987E+03   -0.64998E+01   -0.64777E+01 18405   0.286E+01 
DAV:   5    -0.332605684353E+03   -0.33078E+00   -0.33051E+00 19605   0.993E+00 
DAV:   6    -0.332613735708E+03   -0.80514E-02   -0.80467E-02 15885   0.109E+00    0.428E+01
DAV:   7    -0.277048938716E+03    0.55565E+02   -0.54001E+01 19425   0.131E+02    0.151E+01
DAV:   8    -0.277740643140E+03   -0.69170E+00   -0.76115E+00 19050   0.238E+01    0.145E+01
DAV:   9    -0.277495641414E+03    0.24500E+00   -0.59755E-01 20175   0.969E+00    0.125E+01
DAV:  10    -0.277275203578E+03    0.22044E+00   -0.22991E+00 18255   0.201E+01    0.327E+00
DAV:  11    -0.277295552749E+03   -0.20349E-01   -0.24564E-01 17910   0.452E+00    0.240E+00
DAV:  12    -0.277298549956E+03   -0.29972E-02   -0.20138E-02 19965   0.156E+00    0.154E+00
DAV:  13    -0.277294843953E+03    0.37060E-02   -0.15219E-02 17955   0.201E+00    0.808E-01
DAV:  14    -0.277296252949E+03   -0.14090E-02   -0.68857E-03 19125   0.859E-01    0.258E-01
DAV:  15    -0.277296397645E+03   -0.14470E-03   -0.13624E-03 19770   0.578E-01    0.151E-01
DAV:  16    -0.277296487432E+03   -0.89787E-04   -0.20097E-04 18690   0.113E-01    0.833E-02
DAV:  17    -0.277296501975E+03   -0.14543E-04   -0.82347E-05 17130   0.138E-01    0.289E-02
DAV:  18    -0.277296508218E+03   -0.62436E-05   -0.13352E-05 14055   0.595E-02 
   1 F= -.27729651E+03 E0= -.27729651E+03  d E =-.208282E-11  mag=     9.9997

VASP's OUTCAR for state S90, positions and forces, with the atoms in the order Li Li Li Li Fe Fe Br Br Br Br Br Br Br Br Br Br Br Br Br Br Sn:
 POSITION                                       TOTAL-FORCE (eV/Angst)
 -----------------------------------------------------------------------------------
      3.38976      5.22582      2.65599        -0.000016      0.005188      0.001671
     -0.04212     -1.18355     10.20408         0.000016     -0.005188     -0.001671
      4.52600      1.93807      4.61073         0.002996     -0.000616     -0.000549
     -1.17836      2.10420      8.24933        -0.002996      0.000616      0.000549
      2.17066      2.69271     11.24676        -0.003366     -0.000627      0.003607
      1.17698      1.34956      1.61331         0.003366      0.000627     -0.003607
     -2.22424      2.98420     10.60078         0.003524      0.001593     -0.000713
      2.27268     -1.85671     11.42146        -0.000596      0.001390      0.001372
      5.57188      1.05807      2.25928        -0.003524     -0.001593      0.000713
      1.07496      5.89898      1.43860         0.000596     -0.001390     -0.001372
      4.41680      4.16837      0.43399        -0.001783     -0.002832     -0.000767
     -1.06915     -0.12610     12.42608         0.001783      0.002832      0.000767
     -1.15622      4.40483      4.21246         0.001886     -0.005527     -0.020001
     -0.00041      1.06047      6.02005         0.004432      0.016789     -0.004379
      3.34805      2.98180      6.84001        -0.004432     -0.016789      0.004379
     -0.12676      4.55560      7.80749         0.012396     -0.006611      0.007989
      3.47440     -0.51332      5.05258        -0.012396      0.006611     -0.007989
      2.21796      2.70219      3.24486         0.000173      0.001322     -0.000493
      4.50386     -0.36256      8.64761        -0.001886      0.005527      0.020001
      1.12968      1.34008      9.61520        -0.000173     -0.001322      0.000493
     -1.09832     -1.29137      6.43003        -0.000000      0.000000      0.000000
 -----------------------------------------------------------------------------------
    total drift:                               -0.000000     -0.000000      0.000000
